# A set of vacancies for Lu4NbTl: Lu9Nb2Tl

Its self-consistent runs, the preliminary ones and those for corrections included. Energies and band edges depend on the program, functional, cutoff and k-points. Identical rows are listed once. This build of our DFT code has its own zero of energy, so its totals and levels can't be compared with an earlier build's, and its gaps can differ too
| Program | Functional | Cutoff (eV) | Cell | Å³/atom | k-points | Energy (eV) | Pressure (GPa) | Largest force (eV/Å) |
| --- | --- | --- | --- | --- | --- | --- | --- | --- |
| Our DFT code | r2scan+rvv10 (spin) | 500 | Lu2 | 28.792 | 280 | −5.31748 | 0.001 | 0.0000 |
| Our DFT code | r2scan+rvv10 | 500 | Nb1 | 17.857 | 364 | −9.65845 | −0.000 | 0.0000 |
| Our DFT code | r2scan+rvv10 | 500 | Tl2 | 29.034 | 280 | 1.23324 | −0.000 | 0.0000 |
| Our DFT code | r2scan+rvv10 | 500 | Lu8Nb2Tl2 | 25.731 | 10 | −40.49896 | −0.488 | 0.0914 |
| Our DFT code | r2scan+rvv10 | 500 | Lu8Nb2Tl2 | 25.519 | 25 | −40.43005 | −0.002 | 0.0008 |
| Our DFT code | r2scan+rvv10 | 500 | Lu8Nb2Tl2 | 25.519 | 49 | −40.43991 | −0.014 | 0.0235 |
| Our DFT code | r2scan+rvv10 | 500 | Lu63Nb16Tl16 | 25.787 | 4 | −318.93773 | −0.152 | 0.0028 |
| Our DFT code | r2scan+rvv10 (spin) | 500 | Lu63Nb16Tl16 | 25.787 | 4 | −319.30056 | −0.148 | 0.2033 |
| Our DFT code | r2scan+rvv10 (spin) | 500 | Lu63Nb16Tl16 | 25.787 | 4 | −319.30055 | −0.148 | 0.2032 |
| Our DFT code | r2scan+rvv10 (spin) | 500 | Lu63Nb16Tl16 | 25.787 | 4 | −319.32411 | −0.157 | 0.0045 |
| Our DFT code | r2scan+rvv10 | 500 | Lu8Nb2Tl2 | 25.519 | 15 | −40.43674 | −0.010 | 0.0914 |
| Our DFT code | r2scan+rvv10 | 500 | Lu8Nb2Tl2 | 25.519 | 28 | −40.45043 |  |  |
| Our DFT code | r2scan+rvv10 | 500 | Lu63Nb16Tl16 | 25.787 | 4 | −318.77120 | −0.187 | 0.0043 |
| Our DFT code | r2scan+rvv10 (spin) | 500 | Lu63Nb16Tl16 | 25.787 | 4 | −319.11395 | −0.145 | 0.1115 |
| Our DFT code | r2scan+rvv10 (spin) | 500 | Lu63Nb16Tl16 | 25.787 | 4 | −319.11392 | −0.145 | 0.1114 |
| Our DFT code | r2scan+rvv10 (spin) | 500 | Lu63Nb16Tl16 | 25.787 | 4 | −319.13198 | −0.136 | 0.0048 |
| Our DFT code | r2scan+rvv10 | 500 | Lu63Nb16Tl16 | 25.787 | 4 | −318.93757 | −0.151 | 0.0048 |
| Our DFT code | r2scan+rvv10 (spin) | 500 | Lu63Nb16Tl16 | 25.787 | 4 | −319.30096 | −0.147 | 0.2010 |
| Our DFT code | r2scan+rvv10 (spin) | 500 | Lu63Nb16Tl16 | 25.787 | 4 | −319.30097 | −0.147 | 0.2011 |
| Our DFT code | r2scan+rvv10 (spin) | 500 | Lu63Nb16Tl16 | 25.787 | 4 | −319.32413 | −0.157 | 0.0041 |
| Our DFT code | r2scan+rvv10 | 500 | Lu8Nb2Tl2 | 25.519 | 77 | −40.44467 | −0.002 | 0.0223 |
| Our DFT code | r2scan+rvv10 (spin) | 500 | Lu63Nb16Tl16 | 25.787 | 16 | −319.40777 | −0.146 | 0.1011 |
| Our DFT code | r2scan+rvv10 | 500 | Lu64Nb16Tl16 | 25.519 | 4 | −323.50751 | 0.051 | 0.0074 |
| Our DFT code | r2scan+rvv10 | 500 | Lu64Nb16Tl16 | 25.519 | 16 | −323.54822 | 0.058 | 0.0810 |
| Our DFT code | r2scan+rvv10 | 500 | Lu64Nb15Tl16 | 25.787 | 4 | −311.66118 | −0.133 | 0.0083 |
| Our DFT code | r2scan+rvv10 (spin) | 500 | Lu64Nb15Tl16 | 25.787 | 4 | −311.92279 | −0.074 | 0.0448 |
| Our DFT code | r2scan+rvv10 (spin) | 500 | Lu64Nb15Tl16 | 25.787 | 4 | −311.92278 | −0.074 | 0.0448 |
| Our DFT code | r2scan+rvv10 (spin) | 500 | Lu64Nb15Tl16 | 25.787 | 4 | −311.93168 | −0.072 | 0.0050 |
| Our DFT code | r2scan+rvv10 (spin) | 500 | Lu64Nb15Tl16 | 25.787 | 16 | −311.92345 | −0.066 | 0.0996 |
| Our DFT code | r2scan+rvv10 | 500 | Lu64Nb16Tl16 | 25.519 | 4 | −323.50747 | 0.051 | 0.0070 |
| Our DFT code | r2scan+rvv10 | 500 | Lu64Nb16Tl16 | 25.519 | 16 | −323.54847 | 0.058 | 0.0750 |
| Our DFT code | r2scan+rvv10 | 500 | Lu64Nb16Tl15 | 25.787 | 4 | −322.33495 | −0.147 | 0.0051 |
| Our DFT code | r2scan+rvv10 (spin) | 500 | Lu64Nb16Tl15 | 25.787 | 4 | −322.59152 | −0.092 | 0.0924 |
| Our DFT code | r2scan+rvv10 (spin) | 500 | Lu64Nb16Tl15 | 25.787 | 4 | −322.60394 | −0.085 | 0.0041 |
| Our DFT code | r2scan+rvv10 (spin) | 500 | Lu64Nb16Tl15 | 25.787 | 16 | −322.72388 | −0.081 | 0.0936 |
| Our DFT code | r2scan+rvv10 | 500 | Lu64Nb16Tl16 | 25.519 | 4 | −323.50733 | 0.054 | 0.0152 |
| Our DFT code | r2scan+rvv10 | 500 | Lu64Nb16Tl16 | 25.519 | 16 | −323.54793 | 0.061 | 0.0755 |
